# Charges and bonding: Na4Li4In5Cu5P6, polymorph S25

Calculated with VASP (r²SCAN+rVV10 and r²SCAN).

The nominal charges in Na4Li4In5Cu5P6 are Na +1, Li +1, In +1, Cu +1 and P -3.

Charges and bonding of Na4Li4In5Cu5P6 in polymorph S25
Structure: S25 (Pm), 48 atoms
Method: Bader basins of the density in r²SCAN with rVV10, by critic2

Bader charges (e) and basin volumes (Å³), as each element's mean (± is the change with lighter settings, and at least 0.01)
Na: +0.82 ± 0.01, nominal charge +1, volume 9.6
Li: +0.87 ± 0.01, nominal charge +1, volume 3.8, sites from +0.85 to +0.88
In: +0.21 ± 0.01, nominal charge +1, volume 27.3, sites from -0.35 to +0.72
Cu: -0.02 ± 0.01, nominal charge +1, volume 16.2, sites from -0.24 to +0.06
P: -1.28 ± 0.01, nominal charge -3, volume 29.7, sites from -1.55 to -0.99
Nominal charges are assumed with the formula, for every polymorph alike, and need not be this structure's oxidation states

Hirshfeld charges (e), as each element's mean
Na +0.16, Li +0.07, In +0.08, Cu +0.08, P -0.29

Least density on the line between neighbours (e/Å³), as a mean, with their mean distance and the ELF there
Cu–P: 0.50 at 2.31 Å, ELF 0.42
In–P: 0.39 at 2.61 Å, ELF 0.44
Cu–Cu: 0.28 at 2.57 Å, ELF 0.25
In–In: 0.23 at 2.98 Å, ELF 0.44
In–Cu: 0.22 at 2.86 Å, ELF 0.27
Li–P: 0.11 at 2.61 Å, ELF 0.04
Li–Cu: 0.09 at 2.64 Å, ELF 0.04
Na–P: 0.08 at 3.01 Å, ELF 0.03

Range of the smooth density's electrostatic energy at the nuclei, among each element's sites (eV; not core levels: no exchange, correlation or one-centre terms)
Na 0.47, Li 1.32, In 0.41, Cu 0.14, P 0.83

Wall time and hardware
Rough PBE steps, only to start the orbitals (for the charges), in VASP at 600 eV, 48 atoms of S25 (Pm), 20 k-points, 236 bands: 1262 s on 16 CPU cores (AMD EPYC)
r²SCAN+rVV10, self-consistent (for the charges), in VASP at 600 eV, 48 atoms of S25 (Pm), 20 k-points, 236 bands: 1669 s on 16 CPU cores (AMD EPYC)
r²SCAN+rVV10, ELF of converged orbitals (for the charges), in VASP at 600 eV, 48 atoms of S25 (Pm), 20 k-points, 236 bands: 31 s on 16 CPU cores (AMD EPYC)
Rough PBE steps, only to start the orbitals (for the charges' error bars), in VASP at 500 eV, 48 atoms of S25 (Pm), 16 k-points, 234 bands: 782 s on 16 CPU cores (AMD EPYC)
r²SCAN, self-consistent (for the charges' error bars), in VASP at 500 eV, 48 atoms of S25 (Pm), 16 k-points, 234 bands: 859 s on 16 CPU cores (AMD EPYC)
Bader basins in critic2, 48 atoms of S25 (Pm), grid 72×250×270: 13.9 s with 16 CPU threads (AMD EPYC)
Hirshfeld charges in critic2, 48 atoms of S25 (Pm), grid 72×250×270: 49.5 s with 16 CPU threads (AMD EPYC)
